# Searches of neighbouring compositions: KY6AgAuBr21

DFT here is VASP in r²SCAN+rVV10. “The potential” is a learned interatomic potential.

YAuBr6, as DFT relaxed it:
P-1; a 7.274, b 8.718, c 8.810, α 106.6, β 114.3, γ 90.1
Y 2i 0.913 0.250 0.000
Au 1f 0.500 0.000 0.500
Au 1g 0.000 0.500 0.500
Br 2i 0.271 0.710 0.738
Br 2i 0.468 0.210 0.739
Br 2i 0.227 0.398 0.364
Br 2i 0.205 0.435 0.955
Br 2i 0.750 0.935 0.956
Br 2i 0.863 0.101 0.636
Y has 8 Br at 2.85–3.05 Å; Au has 4 Br at 2.45–2.46 Å.

The relaxation of YAuBr6 on the coarser k-mesh, printed by the script:
step   energy/eV  volume/Å³  force/(eV/Å)  pressure/GPa  cycles
   1  -314.45186    477.491        0.3554         1.233      18
   2  -314.45711    487.081        0.3508         0.912      13
   3  -314.50761    484.052        0.0255         0.052      10
   4  -314.50882    483.581        0.0108         0.008      11

VASP's OSZICAR for YAuBr6, on the final 4×3×3 k-mesh:
       N       E                     dE             d eps       ncg     rms          rms(c)
DAV:   1    -0.314629769675E+03   -0.31463E+03   -0.28662E+00  5400   0.164E+01    0.788E+00
DAV:   2    -0.314510781768E+03    0.11899E+00   -0.24965E-01  6456   0.684E+00    0.305E+00
DAV:   3    -0.314510839356E+03   -0.57588E-04   -0.14098E-01  5592   0.140E+00    0.122E+00
DAV:   4    -0.314510810547E+03    0.28809E-04   -0.10308E-02  6024   0.660E-01    0.128E+00
DAV:   5    -0.314511531886E+03   -0.72134E-03   -0.96390E-04  6480   0.272E-01    0.679E-01
DAV:   6    -0.314510261821E+03    0.12701E-02   -0.80510E-03  6488   0.125E+00    0.752E-01
DAV:   7    -0.314510099745E+03    0.16208E-03   -0.23553E-03  5600   0.211E-01    0.434E-01
DAV:   8    -0.314510110675E+03   -0.10931E-04   -0.14055E-04  5672   0.591E-02    0.430E-01
DAV:   9    -0.314510165800E+03   -0.55125E-04   -0.10065E-05  3168   0.207E-02    0.472E-01
DAV:  10    -0.314509951799E+03    0.21400E-03   -0.36338E-04  5904   0.146E-01    0.179E-01
DAV:  11    -0.314509977466E+03   -0.25666E-04   -0.21218E-04  5336   0.447E-02    0.119E-01
DAV:  12    -0.314509999943E+03   -0.22478E-04   -0.53943E-05  5168   0.697E-02    0.604E-02
DAV:  13    -0.314510018898E+03   -0.18955E-04   -0.61185E-05  5200   0.532E-02    0.109E-01
DAV:  14    -0.314509995470E+03    0.23428E-04   -0.77537E-06  2656   0.200E-02    0.952E-02
DAV:  15    -0.314509994092E+03    0.13775E-05   -0.33564E-06  2280   0.206E-02
   1 F= -.31450999E+03 E0= -.31450999E+03  d E =-.545811E-58

K2AgAuBr6, as DFT relaxed it:
P21/c; a 7.067, b 7.286, c 12.557, α 90.0, β 106.8, γ 90.0
K 4e 0.864 0.219 0.846
Ag 2b 0.500 0.000 0.000
Au 2d 0.500 0.000 0.500
Br 4e 0.622 0.849 0.683
Br 4e 0.168 0.865 0.900
Br 4e 0.235 0.144 0.562
K has 7 Br at 3.21–3.51 Å; Ag has 2 Br at 2.52 Å; Au has 4 Br at 2.46–2.47 Å.

The relaxation of K2AgAuBr6 on the coarser k-mesh, printed by the script:
step   energy/eV  volume/Å³  force/(eV/Å)  pressure/GPa  cycles
   1  -345.15991    623.283        0.4129         0.703      10
   2  -345.15523    610.884        0.4128         1.055      13
   3    -345.229    619.986        0.0278         0.051      12
   4  -345.23081    618.836        0.0168         0.004      11

VASP's OSZICAR for K2AgAuBr6, on the final 4×3×2 k-mesh:
       N       E                     dE             d eps       ncg     rms          rms(c)
DAV:   1    -0.345293451313E+03   -0.34529E+03   -0.44157E+00  4532   0.202E+01    0.103E+01
DAV:   2    -0.345224586539E+03    0.68865E-01   -0.40948E-01  5464   0.789E+00    0.429E+00
DAV:   3    -0.345233245862E+03   -0.86593E-02   -0.12562E-01  5172   0.182E+00    0.126E+00
DAV:   4    -0.345232099407E+03    0.11465E-02   -0.16034E-02  5584   0.167E+00    0.658E-01
DAV:   5    -0.345232155520E+03   -0.56113E-04   -0.38543E-03  5092   0.781E-01    0.132E-01
DAV:   6    -0.345232130830E+03    0.24689E-04   -0.49252E-04  5368   0.143E-01    0.564E-02
DAV:   7    -0.345232081983E+03    0.48848E-04   -0.35614E-04  5200   0.216E-01    0.182E-02
DAV:   8    -0.345232085478E+03   -0.34956E-05   -0.77036E-05  4192   0.608E-02    0.750E-03
DAV:   9    -0.345232087795E+03   -0.23172E-05   -0.59053E-06  2348   0.183E-02
   1 F= -.34523209E+03 E0= -.34523209E+03  d E =-.271292E-51

Y2AuBr7, as DFT relaxed it:
P-1; a 6.933, b 9.072, c 10.774, α 83.3, β 78.0, γ 82.5
Y 2i 0.068 0.358 0.360
Y 2i 0.644 0.204 0.209
Au 1d 0.500 0.000 0.000
Au 1a 0.000 0.000 0.000
Br 2i 0.604 0.786 0.547
Br 2i 0.683 0.644 0.882
Br 2i 0.957 0.080 0.330
Br 2i 0.747 0.483 0.252
Br 2i 0.155 0.642 0.392
Br 2i 0.126 0.741 0.037
Br 2i 0.538 0.913 0.216
Y has 6 Br at 2.78–2.83 Å; Au has 2 Br at 2.42 Å.

The relaxation of Y2AuBr7 on the coarser k-mesh, printed by the script:
step   energy/eV  volume/Å³  force/(eV/Å)  pressure/GPa  cycles
   1  -396.36771    650.865        0.2417         0.559      17
   2  -396.35174    637.934         0.235         0.921      13
   3  -396.39455    651.683        0.0281         0.019      13
   4  -396.39544    654.325        0.0056        -0.012      12

VASP's OSZICAR for Y2AuBr7, on the final 4×3×2 k-mesh:
       N       E                     dE             d eps       ncg     rms          rms(c)
DAV:   1    -0.396446673493E+03   -0.39645E+03   -0.36874E+00  4764   0.161E+01    0.800E+00
DAV:   2    -0.396402940941E+03    0.43733E-01   -0.21718E-01  5712   0.309E+00    0.440E+00
DAV:   3    -0.396400376387E+03    0.25646E-02   -0.11957E-01  5344   0.220E+00    0.142E+00
DAV:   4    -0.396401005172E+03   -0.62879E-03   -0.15090E-02  4992   0.446E-01    0.159E+00
DAV:   5    -0.396401425834E+03   -0.42066E-03   -0.86475E-03  5664   0.638E-01    0.164E+00
DAV:   6    -0.396408232650E+03   -0.68068E-02   -0.14019E-02  5288   0.785E-01    0.234E+00
DAV:   7    -0.396413693135E+03   -0.54605E-02   -0.47932E-03  6260   0.577E-01    0.290E+00
DAV:   8    -0.396405252282E+03    0.84409E-02   -0.57069E-03  5632   0.824E-01    0.194E+00
DAV:   9    -0.396399036631E+03    0.62157E-02   -0.11478E-01  5660   0.346E+00    0.152E+00
DAV:  10    -0.396397669427E+03    0.13672E-02   -0.14428E-02  5160   0.675E-01    0.884E-01
DAV:  11    -0.396397028255E+03    0.64117E-03   -0.19935E-03  6088   0.315E-01    0.615E-01
DAV:  12    -0.396397627099E+03   -0.59884E-03   -0.60401E-04  5576   0.217E-01    0.772E-01
DAV:  13    -0.396396670597E+03    0.95650E-03   -0.25410E-03  5432   0.593E-01    0.837E-02
DAV:  14    -0.396396702299E+03   -0.31702E-04   -0.10047E-03  6128   0.173E-01    0.322E-02
DAV:  15    -0.396396706675E+03   -0.43763E-05   -0.38161E-05  3792   0.698E-02
   1 F= -.39639671E+03 E0= -.39639671E+03  d E =-.156774E-93

Y3Ag2AuBr12, as DFT relaxed it:
P1; a 7.052, b 7.123, c 13.049, α 94.1, β 95.0, γ 119.5
Y 0.066 0.645 0.099
Y 0.559 0.483 0.585
Y 0.735 0.983 0.100
Ag 0.222 0.770 0.541
Ag 0.893 0.086 0.587
Au 0.100 0.881 0.726
Br 0.720 0.639 0.975
Br 0.581 0.837 0.708
Br 0.533 0.122 0.473
Br 0.007 0.277 0.975
Br 0.091 0.998 0.220
Br 0.304 0.275 0.749
Br 0.171 0.385 0.465
Br 0.439 0.703 0.223
Br 0.785 0.349 0.220
Br 0.905 0.488 0.721
Br 0.830 0.734 0.451
Br 0.361 0.920 0.973
Y has 6 Br at 2.75–2.91 Å; Ag has 4 or 6 Br at 2.67–3.20 Å; Au has 2 Br at 2.42–2.44 Å.

The relaxation of Y3Ag2AuBr12 on the coarser k-mesh, printed by the script:
step   energy/eV  volume/Å³  force/(eV/Å)  pressure/GPa  cycles
   1  -331.20943    559.841        0.2863         0.588      13
   2  -331.20365    571.109        0.2846         0.289      14
   3  -331.23755    561.664        0.0926         0.183      13
   4  -331.23815    564.375         0.038        -0.073      11
   5  -331.24055    563.534        0.0106        -0.005      12

VASP's OSZICAR for Y3Ag2AuBr12, on the final 4×4×2 k-mesh:
       N       E                     dE             d eps       ncg     rms          rms(c)
DAV:   1    -0.331283690464E+03   -0.33128E+03   -0.36339E+00  5852   0.128E+01    0.581E+00
DAV:   2    -0.331247400940E+03    0.36290E-01   -0.26866E-01  7216   0.299E+00    0.337E+00
DAV:   3    -0.331242833427E+03    0.45675E-02   -0.90833E-02  6730   0.144E+00    0.138E+00
DAV:   4    -0.331242299500E+03    0.53393E-03   -0.96304E-03  6840   0.433E-01    0.145E+00
DAV:   5    -0.331242580854E+03   -0.28135E-03   -0.92143E-04  8312   0.166E-01    0.156E+00
DAV:   6    -0.331240603144E+03    0.19777E-02   -0.45523E-03  7152   0.599E-01    0.630E-01
DAV:   7    -0.331240496223E+03    0.10692E-03   -0.16708E-03  7288   0.158E-01    0.746E-01
DAV:   8    -0.331240483889E+03    0.12334E-04   -0.13632E-04  7616   0.795E-02    0.675E-01
DAV:   9    -0.331240466444E+03    0.17445E-04   -0.95623E-06  4040   0.246E-02    0.578E-01
DAV:  10    -0.331240412122E+03    0.54322E-04   -0.46425E-04  6608   0.213E-01    0.125E-01
DAV:  11    -0.331240413659E+03   -0.15368E-05   -0.11136E-04  6912   0.533E-02    0.380E-02
DAV:  12    -0.331240415396E+03   -0.17371E-05   -0.23860E-06  3056   0.271E-02
   1 F= -.33124042E+03 E0= -.33124042E+03  d E =-.473379E-49

AuBr3, as DFT relaxed it:
P21/c; a 6.725, b 20.303, c 8.028, α 90.0, β 120.6, γ 90.0
Au 4e 0.375 0.289 0.210
Au 4e 0.271 0.463 0.239
Br 4e 0.688 0.230 0.208
Br 4e 0.179 0.187 0.201
Br 4e 0.580 0.106 0.740
Br 4e 0.481 0.936 0.771
Br 4e 0.966 0.977 0.750
Br 4e 0.057 0.143 0.691
Au has 4 Br at 2.42–2.51 Å.

The relaxation of AuBr3 on the coarser k-mesh, printed by the script:
step   energy/eV  volume/Å³  force/(eV/Å)  pressure/GPa  cycles
   1  -714.01097   1068.332        0.1387        -0.925      40
   2  -714.12352   1047.085        0.1388        -1.104      13
   3  -714.24396   1022.601        0.1298        -0.811      17
   4  -714.33231   1011.946        0.1067        -0.833      11
   5  -714.41119    994.192         0.081          -0.6      11
   6  -714.47381    971.844        0.0361        -0.311      12
   7  -714.48472    949.966        0.0137         0.023      12
   8  -714.47932     943.25        0.0173         0.177      10

VASP's OSZICAR for AuBr3, on the final 4×4×1 k-mesh:
       N       E                     dE             d eps       ncg     rms          rms(c)
DAV:   1    -0.714696622892E+03   -0.71470E+03   -0.10075E+01  5760   0.972E+00    0.597E+00
DAV:   2    -0.714513506110E+03    0.18312E+00   -0.96414E-01  6408   0.123E+01    0.106E+01
DAV:   3    -0.714530873718E+03   -0.17368E-01   -0.19485E-01  6424   0.185E+00    0.126E+01
DAV:   4    -0.714659568407E+03   -0.12869E+00   -0.42186E-01  7984   0.669E+00    0.258E+00
DAV:   5    -0.714536341789E+03    0.12323E+00   -0.13023E-01  6632   0.522E+00    0.118E+00
DAV:   6    -0.714536899734E+03   -0.55795E-03   -0.68084E-02  6712   0.944E-01    0.919E-01
DAV:   7    -0.714538602456E+03   -0.17027E-02   -0.25016E-03  7352   0.326E-01    0.803E-01
DAV:   8    -0.714534018781E+03    0.45837E-02   -0.39346E-03  7448   0.767E-01    0.467E-01
DAV:   9    -0.714532770097E+03    0.12487E-02   -0.74773E-03  8000   0.663E-01    0.111E-01
DAV:  10    -0.714532899854E+03   -0.12976E-03   -0.53969E-04  6240   0.157E-01    0.124E-01
DAV:  11    -0.714532858392E+03    0.41462E-04   -0.24849E-05  3008   0.868E-02    0.122E-01
DAV:  12    -0.714532887498E+03   -0.29106E-04   -0.27342E-05  3248   0.887E-02    0.168E-01
DAV:  13    -0.714532790320E+03    0.97178E-04   -0.12805E-04  5712   0.151E-01    0.875E-02
DAV:  14    -0.714532789637E+03    0.68243E-06   -0.44488E-05  3408   0.318E-02
   1 F= -.71453279E+03 E0= -.71453279E+03  d E =-.362064E-15

KBr, as DFT relaxed it:
Fm-3m; a 6.537, b 6.537, c 6.537, α 90.0, β 90.0, γ 90.0
K 4a 0.000 0.000 0.000
Br 4b 0.500 0.000 0.000
K has 6 Br at 3.27 Å.

The relaxation of KBr on the coarser k-mesh, printed by the script:
step  energy/eV  volume/Å³  force/(eV/Å)  pressure/GPa  cycles
   1  -25.18875     72.197             0        -0.514       8
   2  -25.19206     70.763             0        -0.199      10
   3  -25.19262     69.832             0         0.026       9

VASP's OSZICAR for KBr, on the final 6×6×6 k-mesh:
       N       E                     dE             d eps       ncg     rms          rms(c)
DAV:   1    -0.251946465822E+02   -0.25195E+02   -0.36414E-01  1024   0.287E+00    0.641E-01
DAV:   2    -0.251926082622E+02    0.20383E-02   -0.76314E-03  1584   0.383E-01    0.387E-01
DAV:   3    -0.251925947494E+02    0.13513E-04   -0.32552E-03  1536   0.209E-01    0.134E-01
DAV:   4    -0.251925973211E+02   -0.25717E-05   -0.12112E-04  1376   0.534E-02    0.911E-02
DAV:   5    -0.251926521064E+02   -0.54785E-04   -0.68126E-05  1120   0.370E-02    0.193E-02
DAV:   6    -0.251926525744E+02   -0.46800E-06   -0.29734E-06  1584   0.707E-03
   1 F= -.25192653E+02 E0= -.25192653E+02  d E =-.393437E-33

The lowest states of the two searches for YAuBr4, in the potential:
group  atoms  Å³/atom  meV/atom
P2/c      24    31.20       0.0
P2/c      12    31.18       0.0
Pca21     24    31.18       0.8
P-1       24    31.31       1.2
P1        24    31.32       2.1
P-1       24    31.45       3.2
P-1       24    31.46       3.4
C2/c      24    31.50       3.4
P2        24    31.48       3.5
P-1       24    31.60       4.9
P-1       24    31.59       4.9
P1        24    31.62       5.1

The lowest of them:
P-1; a 6.860, b 8.450, c 13.231, α 90.0, β 102.5, γ 90.0
Y 2i 0.999 0.366 0.750
Y 2i 0.499 0.635 0.750
Au 2i 0.749 0.000 0.750
Au 2i 0.250 0.000 0.750
Br 2i 0.594 0.158 0.103
Br 2i 0.883 0.610 0.869
Br 2i 0.385 0.610 0.369
Br 2i 0.905 0.157 0.897
Br 2i 0.593 0.842 0.603
Br 2i 0.885 0.390 0.369
Br 2i 0.907 0.843 0.397
Br 2i 0.383 0.390 0.869
Y has 6 Br at 2.77–2.82 Å; Au has 2 Br at 2.41 Å.

The lowest states of the two searches for Y2AuBr7, in the potential:
group  atoms  Å³/atom  meV/atom
P-1       20    32.54       0.0
P-1       20    32.73       1.0
P-1       20    32.64       1.6
P-1       20    32.71       1.8
P-1       20    32.52       2.1
P-1       20    32.59       8.4
P-1       20    32.66       9.2
P-1       20    32.69       9.6
C2        20    32.69      10.0
P1        20    32.46      10.0
C2/m      10    32.08      21.3
Cm        20    32.98      21.8

The lowest of them:
P-1; a 6.950, b 9.036, c 10.751, α 82.6, β 77.8, γ 82.7
Y 2i 0.067 0.359 0.361
Y 2i 0.642 0.208 0.213
Au 1d 0.500 0.000 0.000
Au 1a 0.000 0.000 0.000
Br 2i 0.607 0.785 0.546
Br 2i 0.682 0.641 0.880
Br 2i 0.953 0.082 0.332
Br 2i 0.749 0.485 0.251
Br 2i 0.154 0.643 0.391
Br 2i 0.129 0.742 0.033
Br 2i 0.538 0.917 0.216
Y has 6 Br at 2.77–2.81 Å; Au has 2 Br at 2.40–2.41 Å.

The lowest states of the two searches for KAuBr2, in the potential:
group  atoms  Å³/atom  meV/atom
Pa-3      16    31.80       0.0
Pa-3      16    31.80       0.0
P21       16    30.79      10.2
Pna21     32    32.94      10.9
Pna21     32    32.92      10.9
P21/c     16    31.01      11.6
Cmc21      8    31.45      11.9
Pbcn      16    33.84      12.5
Cc        32    32.56      12.9
Cc        32    32.56      12.9
P-1       16    32.02      13.3
P21        8    31.02      13.8

The lowest of them:
Pa-3; a 7.983, b 7.983, c 7.983, α 90.0, β 90.0, γ 90.0
K 4a 0.500 0.500 0.000
Au 4b 0.000 0.000 0.500
Br 8c 0.673 0.827 0.173
K has 6 Br at 3.26 Å; Au has 2 Br at 2.40 Å.

The lowest states of the two searches for AgAuBr2, in the potential:
group  atoms  Å³/atom  meV/atom
P-4b2     32    27.06       0.0
P2        16    26.95       2.9
P1        32    26.68       3.7
P2         8    26.73       3.7
P21       16    26.71       3.7
C2/c       8    25.80       4.7
C2/c       8    25.79       4.7
P1        32    26.65       6.6
Pccm       8    26.29       7.5
P-1       16    26.86       8.3
P1        32    26.59       8.5
P-1       16    26.59       8.8

The lowest of them:
P1; a 6.222, b 8.343, c 16.685, α 90.0, β 90.0, γ 90.0
Ag 0.322 0.794 0.976
Ag 0.321 0.293 0.017
Ag 0.323 0.211 0.766
Ag 0.323 0.711 0.726
Ag 0.322 0.793 0.475
Ag 0.322 0.293 0.516
Ag 0.322 0.212 0.267
Ag 0.322 0.712 0.225
Au 0.582 0.503 0.121
Au 0.060 0.503 0.121
Au 0.583 0.002 0.871
Au 0.061 0.002 0.871
Au 0.584 0.502 0.621
Au 0.062 0.501 0.621
Au 0.583 0.002 0.371
Au 0.061 0.002 0.371
Br 0.594 0.539 0.977
Br 0.595 0.465 0.765
Br 0.050 0.715 0.853
Br 0.050 0.290 0.889
Br 0.595 0.965 0.727
Br 0.594 0.038 0.515
Br 0.050 0.214 0.639
Br 0.050 0.789 0.603
Br 0.595 0.539 0.477
Br 0.594 0.466 0.265
Br 0.050 0.715 0.353
Br 0.049 0.290 0.389
Br 0.594 0.966 0.227
Br 0.594 0.040 0.015
Br 0.049 0.215 0.140
Br 0.049 0.790 0.103
Ag has 4 Br at 2.71–2.74 Å; Au has 2 Br at 2.42 Å.

The lowest states of the two searches for KYAuBr5, in the potential:
group  atoms  Å³/atom  meV/atom
P1        48    32.81       0.0
P1        48    32.81       0.0
P-1       32    32.84       0.2
P-1       32    32.83       0.2
P1        16    32.70       0.3
P1        16    32.70       0.3
P-1       32    32.73       0.3
P-1       32    32.73       0.3
P1        32    32.70       0.4
P1        16    33.37       2.3
Cc        16    33.82       2.3
P1        32    31.99       4.2

The lowest of them:
P1; a 9.300, b 10.392, c 17.188, α 89.4, β 88.2, γ 71.6
K 0.885 0.680 0.115
K 0.491 0.486 0.025
K 0.448 0.984 0.545
K 0.168 0.838 0.328
K 0.201 0.354 0.793
K 0.831 0.178 0.655
Y 0.697 0.660 0.767
Y 0.313 0.329 0.244
Y 0.375 0.992 0.096
Y 0.954 0.677 0.569
Y 0.013 0.336 0.426
Y 0.645 0.007 0.904
Au 0.043 0.817 0.916
Au 0.973 0.168 0.079
Au 0.713 0.137 0.248
Au 0.615 0.530 0.423
Au 0.354 0.500 0.590
Au 0.298 0.842 0.749
Br 0.713 0.719 0.922
Br 0.993 0.677 0.730
Br 0.006 0.331 0.266
Br 0.519 0.730 0.130
Br 0.518 0.274 0.881
Br 0.145 0.588 0.960
Br 0.854 0.395 0.035
Br 0.297 0.278 0.086
Br 0.419 0.615 0.794
Br 0.591 0.375 0.224
Br 0.375 0.045 0.255
Br 0.673 0.009 0.064
Br 0.659 0.659 0.607
Br 0.130 0.069 0.458
Br 0.197 0.595 0.208
Br 0.823 0.901 0.275
Br 0.509 0.764 0.391
Br 0.954 0.620 0.412
Br 0.102 0.937 0.116
Br 0.230 0.728 0.548
Br 0.030 0.389 0.584
Br 0.320 0.333 0.405
Br 0.346 0.997 0.935
Br 0.837 0.394 0.790
Br 0.811 0.941 0.540
Br 0.464 0.276 0.641
Br 0.190 0.065 0.697
Br 0.624 0.948 0.748
Br 0.733 0.293 0.452
Br 0.925 0.048 0.876
K has 6 to 8 Br at 3.20–3.86 Å; Y has 6 Br at 2.68–2.87 Å; Au has 2 Br at 2.39–2.41 Å.

The lowest states of the two searches for KY2AuBr8, in the potential:
group  atoms  Å³/atom  meV/atom
P-1       24    31.36       0.0
C2/c      24    32.82       0.9
P1        24    32.65       4.6
Pc        24    32.64       4.6
C2        48    30.75       5.0
P2        48    32.68       5.1
P-1       24    33.31       5.7
P-1       24    33.32       5.8
P1        48    32.78       5.9
P1        48    30.91       6.6
P1        48    33.05       6.7
P1        48    32.95       7.3

The lowest of them:
P1; a 7.294, b 7.357, c 14.315, α 81.5, β 82.1, γ 89.9
K 0.309 0.546 0.342
K 0.706 0.391 0.647
Y 0.901 0.815 0.138
Y 0.791 0.944 0.400
Y 0.224 0.993 0.589
Y 0.113 0.120 0.851
Au 0.245 0.397 0.018
Au 0.769 0.538 0.972
Br 0.070 0.453 0.164
Br 0.772 0.610 0.329
Br 0.524 0.202 0.466
Br 0.226 0.884 0.007
Br 0.012 0.215 0.461
Br 0.588 0.608 0.115
Br 0.656 0.064 0.230
Br 0.126 0.946 0.263
Br 0.243 0.327 0.660
Br 0.943 0.482 0.825
Br 0.788 0.051 0.982
Br 0.491 0.736 0.522
Br 0.425 0.327 0.875
Br 0.004 0.723 0.527
Br 0.888 0.991 0.725
Br 0.358 0.872 0.759
K has 9 Br at 3.33–3.97 Å; Y has 7 Br at 2.77–2.95 Å; Au has 2 Br at 2.39–2.40 Å.

The lowest states of the two searches for KY2AgAuBr9, in the potential:
group  atoms  Å³/atom  meV/atom
P1        28    32.06       0.0
P1        28    32.88       0.8
P1        28    33.02       1.1
P1        56    32.51       1.5
P1        28    32.51       1.6
P1        14    32.49       1.6
P1        28    32.49       1.6
P1        56    32.33       2.0
P1        56    32.67       2.7
P1        42    32.55       2.7
P1        56    32.22       2.9
P1        28    32.44       3.6

The lowest of them:
P1; a 6.731, b 10.607, c 13.429, α 72.6, β 79.3, γ 90.0
K 0.652 0.172 0.652
K 0.215 0.069 0.440
Y 0.062 0.514 0.462
Y 0.320 0.754 0.161
Y 0.528 0.536 0.949
Y 0.805 0.756 0.647
Ag 0.736 0.098 0.085
Ag 0.938 0.357 0.192
Au 0.486 0.048 0.943
Au 0.184 0.231 0.039
Br 0.676 0.954 0.494
Br 0.809 0.170 0.875
Br 0.421 0.535 0.315
Br 0.490 0.922 0.243
Br 0.685 0.536 0.583
Br 0.875 0.323 0.401
Br 0.186 0.721 0.531
Br 0.944 0.714 0.292
Br 0.200 0.308 0.601
Br 0.165 0.924 0.993
Br 0.020 0.096 0.214
Br 0.899 0.554 0.823
Br 0.994 0.945 0.698
Br 0.154 0.573 0.068
Br 0.335 0.371 0.862
Br 0.676 0.725 0.029
Br 0.434 0.744 0.783
Br 0.587 0.334 0.126
K has 7 or 8 Br at 3.32–3.83 Å; Y has 6 Br at 2.70–2.90 Å; Ag has 4 Br at 2.64–2.85 Å; Au has 2 Br at 2.41–2.42 Å.

The lowest states of the two searches for KYAgAuBr6, in the potential:
group  atoms  Å³/atom  meV/atom
P-1       20    30.47       0.0
P-1       20    30.48       0.0
P21/m     20    31.85       2.4
P1        20    29.64       6.4
P1        20    30.97       6.7
P1        20    30.84       9.3
P1        20    30.11       9.5
P1        10    31.70      10.2
P1        20    32.28      10.3
P-1       20    30.95      10.5
P1        30    31.33      10.6
P-1       20    31.89      10.6

The lowest of them:
P-1; a 7.060, b 9.630, c 10.386, α 113.0, β 103.3, γ 98.7
K 2i 0.749 0.865 0.036
Y 2i 0.024 0.422 0.283
Ag 2i 0.530 0.767 0.459
Au 2i 0.125 0.848 0.443
Br 2i 0.334 0.511 0.194
Br 2i 0.845 0.832 0.699
Br 2i 0.606 0.970 0.339
Br 2i 0.867 0.653 0.222
Br 2i 0.276 0.590 0.581
Br 2i 0.237 0.798 0.982
K has 8 Br at 3.30–3.73 Å; Y has 6 Br at 2.72–2.85 Å; Ag has 5 Br at 2.71–3.09 Å; Au has 2 Br at 2.39–2.40 Å.

The lowest states of the two searches for Y3Ag2AuBr12, in the potential:
group  atoms  Å³/atom  meV/atom
P1        18    31.10       0.0
P1        36    31.20       0.8
P1        18    31.10       0.8
P1        18    31.19       0.8
P1        18    31.13       1.2
P1        36    31.18       1.3
P1        18    30.86       2.1
P1        18    30.74       2.3
P1        18    30.76       2.6
C2        18    30.95       4.0
P1        36    30.83       5.8
Pm        18    30.62       6.9

The lowest of them:
P1; a 7.064, b 7.086, c 12.974, α 80.9, β 85.2, γ 60.8
Y 0.580 0.354 0.100
Y 0.921 0.520 0.588
Y 0.244 0.017 0.101
Ag 0.545 0.236 0.538
Ag 0.209 0.910 0.578
Au 0.777 0.119 0.729
Br 0.918 0.360 0.976
Br 0.252 0.163 0.705
Br 0.595 0.877 0.472
Br 0.273 0.720 0.976
Br 0.906 0.002 0.221
Br 0.976 0.728 0.747
Br 0.210 0.613 0.463
Br 0.269 0.292 0.225
Br 0.559 0.653 0.222
Br 0.585 0.510 0.722
Br 0.900 0.268 0.453
Br 0.553 0.083 0.974
Y has 6 Br at 2.74–2.88 Å; Ag has 4 or 6 Br at 2.66–3.23 Å; Au has 2 Br at 2.40–2.41 Å.

The lowest states of the two searches for Y6Ag2AuBr21, in the potential:
group  atoms  Å³/atom  meV/atom
C2/c      60    32.20       0.0
P1        60    32.24       0.0
P1        60    32.24       0.0
P-1       60    32.27       0.0
P1        60    32.20       0.1
P1        60    32.18       0.1
P1        60    32.23       0.1
P1        60    32.14       0.1
Cc        60    32.26       0.3
Cc        60    32.26       0.3
P1        60    32.27       0.4
P1        60    32.26       0.4

The lowest of them:
P1; a 12.730, b 12.730, c 14.891, α 103.4, β 104.2, γ 116.2
Y 0.016 0.344 0.426
Y 0.764 0.251 0.082
Y 0.585 0.413 0.926
Y 0.334 0.320 0.582
Y 0.368 0.023 0.428
Y 0.101 0.923 0.077
Y 0.908 0.063 0.928
Y 0.657 0.979 0.577
Y 0.693 0.685 0.431
Y 0.442 0.601 0.081
Y 0.249 0.741 0.931
Y 0.982 0.642 0.580
Ag 0.733 0.271 0.807
Ag 0.616 0.392 0.201
Ag 0.039 0.077 0.307
Ag 0.312 0.589 0.701
Au 0.102 0.009 0.754
Au 0.248 0.655 0.254
Br 0.787 0.664 0.613
Br 0.324 0.072 0.255
Br 0.756 0.023 0.038
Br 0.898 0.835 0.895
Br 0.738 0.486 0.830
Br 0.528 0.432 0.337
Br 0.519 0.285 0.538
Br 0.832 0.379 0.470
Br 0.503 0.569 0.678
Br 0.612 0.178 0.178
Br 0.451 0.828 0.113
Br 0.594 0.641 0.970
Br 0.027 0.592 0.753
Br 0.563 0.000 0.395
Br 0.123 0.329 0.611
Br 0.664 0.730 0.254
Br 0.086 0.691 0.035
Br 0.230 0.506 0.905
Br 0.055 0.164 0.826
Br 0.848 0.095 0.330
Br 0.847 0.951 0.535
Br 0.177 0.051 0.478
Br 0.823 0.232 0.671
Br 0.942 0.852 0.171
Br 0.785 0.491 0.111
Br 0.930 0.304 0.978
Br 0.360 0.268 0.754
Br 0.902 0.678 0.405
Br 0.448 0.986 0.603
Br 0.990 0.397 0.254
Br 0.420 0.360 0.031
Br 0.564 0.172 0.898
Br 0.408 0.812 0.837
Br 0.165 0.774 0.326
Br 0.174 0.614 0.530
Br 0.504 0.713 0.473
Br 0.185 0.890 0.682
Br 0.295 0.500 0.182
Br 0.119 0.158 0.103
Br 0.263 0.972 0.973
Br 0.686 0.934 0.755
Br 0.228 0.336 0.397
Y has 6 Br at 2.66–2.88 Å; Ag has 4 Br at 2.60–2.89 Å; Au has 2 Br at 2.40 Å.

The lowest states of the two searches for YAuBr6, in the potential:
group  atoms  Å³/atom  meV/atom
P-1       16    29.84       0.0
P-1       16    29.86       0.0
P-1       32    30.58      19.5
Pc        16    30.38      27.4
Pc        32    30.36      27.4
P-1       16    30.72      27.8
P-1       16    29.70      31.2
C2/m      16    32.58      32.4
P-1       16    32.12      32.5
P-1       16    32.12      32.5
C2/m      16    32.74      32.7
P1        16    32.62      33.4

The lowest of them:
P-1; a 7.311, b 8.663, c 8.731, α 106.5, β 114.6, γ 90.2
Y 2i 0.917 0.250 0.000
Au 1f 0.500 0.000 0.500
Au 1g 0.000 0.500 0.500
Br 2i 0.263 0.712 0.738
Br 2i 0.477 0.212 0.739
Br 2i 0.228 0.405 0.368
Br 2i 0.202 0.434 0.952
Br 2i 0.751 0.934 0.953
Br 2i 0.860 0.094 0.632
Y has 8 Br at 2.84–3.02 Å; Au has 4 Br at 2.42–2.43 Å.

The lowest states of the two searches for K2AgAuBr6, in the potential:
group  atoms  Å³/atom  meV/atom
P21/c     20    31.16       0.0
P21/c     20    30.86       1.2
P21/c     20    30.85       1.2
P21/c     20    30.69       2.7
P21/c     20    30.69       2.7
P21/c     20    30.90       3.4
P21/c     20    30.92       5.6
P21/c     20    30.92       5.6
P21/c     20    30.97       6.0
P21/c     20    30.95       6.0
C2/m      10    31.26       6.2
P21       20    30.49       6.9

The lowest of them:
P21/c; a 7.036, b 7.447, c 12.478, α 90.0, β 107.6, γ 90.0
K 4e 0.866 0.722 0.344
Ag 2b 0.500 0.500 0.500
Au 2d 0.500 0.500 0.000
Br 4e 0.626 0.355 0.182
Br 4e 0.167 0.370 0.403
Br 4e 0.239 0.637 0.062
K has 8 Br at 3.21–3.82 Å; Ag has 2 Br at 2.49 Å; Au has 4 Br at 2.42–2.43 Å.
